# Phonons of S777 in DFT: Na2Cu4TeCl8

Calculated with VASP (r²SCAN+rVV10) and phonopy.

## The displacements

| Run | Atom | Displacement (Å) | Energy above the undisplaced cell (meV) | Restoring force over displacement (eV/Å²) | Electronic steps |
| --- | --- | --- | --- | --- | --- |
| 1 | Na 1 | 0.0200 0.0001 −0.0000 | 0.70 | 3.313 | 27 |
| 2 | Na 1 | −0.0007 0.0200 −0.0000 | 0.53 | 1.817 | 27 |
| 3 | Na 1 | −0.0037 −0.0013 0.0196 | 0.35 | 3.061 | 27 |
| 4 | Na 3 | 0.0200 0.0001 −0.0000 | 0.57 | 3.029 | 27 |
| 5 | Na 3 | −0.0007 0.0200 −0.0000 | 0.43 | 2.175 | 27 |
| 6 | Na 3 | −0.0037 −0.0013 0.0196 | 0.71 | 2.804 | 28 |
| 7 | Cl 5 | 0.0200 0.0001 −0.0000 | 0.96 | 4.905 | 27 |
| 8 | Cl 5 | −0.0007 0.0200 −0.0000 | 0.54 | 2.149 | 27 |
| 9 | Cl 5 | −0.0037 −0.0013 0.0196 | 0.71 | 3.442 | 27 |
| 10 | Cl 7 | 0.0200 0.0001 −0.0000 | 0.59 | 2.731 | 27 |
| 11 | Cl 7 | −0.0007 0.0200 −0.0000 | 1.20 | 6.931 | 28 |
| 12 | Cl 7 | −0.0037 −0.0013 0.0196 | 1.14 | 4.756 | 27 |
| 13 | Cl 9 | 0.0200 0.0001 −0.0000 | 0.85 | 5.098 | 28 |
| 14 | Cl 9 | −0.0007 0.0200 −0.0000 | 0.85 | 3.308 | 27 |
| 15 | Cl 9 | −0.0037 −0.0013 0.0196 | 0.90 | 4.023 | 27 |
| 16 | Cl 11 | 0.0200 0.0001 −0.0000 | 0.47 | 2.942 | 27 |
| 17 | Cl 11 | −0.0007 0.0200 −0.0000 | 1.18 | 6.569 | 27 |
| 18 | Cl 11 | −0.0037 −0.0013 0.0196 | 0.70 | 3.667 | 27 |
| 19 | Cl 13 | 0.0200 0.0001 −0.0000 | 0.81 | 3.494 | 27 |
| 20 | Cl 13 | −0.0007 0.0200 −0.0000 | 1.11 | 4.304 | 27 |
| 21 | Cl 13 | −0.0037 −0.0013 0.0196 | 1.25 | 6.637 | 27 |
| 22 | Cl 15 | 0.0200 0.0001 −0.0000 | 1.46 | 7.081 | 27 |
| 23 | Cl 15 | −0.0007 0.0200 −0.0000 | 0.95 | 4.193 | 27 |
| 24 | Cl 15 | −0.0037 −0.0013 0.0196 | 1.41 | 6.146 | 28 |
| 25 | Cl 17 | 0.0200 0.0001 −0.0000 | 0.47 | 1.438 | 27 |
| 26 | Cl 17 | −0.0007 0.0200 −0.0000 | 1.39 | 6.465 | 27 |
| 27 | Cl 17 | −0.0037 −0.0013 0.0196 | 1.04 | 5.508 | 27 |
| 28 | Cl 19 | 0.0200 0.0001 −0.0000 | 0.48 | 1.997 | 27 |
| 29 | Cl 19 | −0.0007 0.0200 −0.0000 | 0.93 | 5.702 | 27 |
| 30 | Cl 19 | −0.0037 −0.0013 0.0196 | 1.35 | 5.918 | 27 |
| 31 | Cu 21 | 0.0200 0.0001 −0.0000 | 0.75 | 2.681 | 27 |
| 32 | Cu 21 | −0.0007 0.0200 −0.0000 | 0.87 | 4.795 | 27 |
| 33 | Cu 21 | −0.0037 −0.0013 0.0196 | 0.71 | 3.572 | 28 |
| 34 | Cu 23 | 0.0200 0.0001 −0.0000 | 0.76 | 4.355 | 27 |
| 35 | Cu 23 | −0.0007 0.0200 −0.0000 | 0.60 | 3.023 | 27 |
| 36 | Cu 23 | −0.0037 −0.0013 0.0196 | 1.02 | 4.907 | 27 |
| 37 | Cu 25 | 0.0200 0.0001 −0.0000 | 0.74 | 4.144 | 27 |
| 38 | Cu 25 | −0.0007 0.0200 −0.0000 | 0.79 | 4.417 | 27 |
| 39 | Cu 25 | −0.0037 −0.0013 0.0196 | 1.20 | 6.178 | 28 |
| 40 | Cu 27 | 0.0200 0.0001 −0.0000 | 0.70 | 4.051 | 27 |
| 41 | Cu 27 | −0.0007 0.0200 −0.0000 | 1.37 | 6.074 | 27 |
| 42 | Cu 27 | −0.0037 −0.0013 0.0196 | 1.61 | 6.629 | 27 |
| 43 | Te 29 | 0.0200 0.0001 −0.0000 | 1.41 | 7.119 | 28 |
| 44 | Te 29 | −0.0007 0.0200 −0.0000 | 1.01 | 6.392 | 28 |
| 45 | Te 29 | −0.0037 −0.0013 0.0196 | 0.79 | 7.530 | 27 |
| 46 | Na 1 | −0.0200 −0.0001 0.0000 | 0.61 | 3.307 | 27 |
| 47 | Na 1 | 0.0007 −0.0200 0.0000 | 0.38 | 1.985 | 27 |
| 48 | Na 1 | 0.0037 0.0013 −0.0196 | 0.72 | 3.389 | 27 |
| 49 | Na 3 | −0.0200 −0.0001 0.0000 | 0.72 | 3.433 | 27 |
| 50 | Na 3 | 0.0007 −0.0200 0.0000 | 0.44 | 2.087 | 27 |
| 51 | Na 3 | 0.0037 0.0013 −0.0196 | 0.44 | 2.755 | 27 |
| 52 | Cl 5 | −0.0200 −0.0001 0.0000 | 0.99 | 4.910 | 27 |
| 53 | Cl 5 | 0.0007 −0.0200 0.0000 | 0.31 | 2.137 | 27 |
| 54 | Cl 5 | 0.0037 0.0013 −0.0196 | 0.65 | 3.427 | 27 |
| 55 | Cl 7 | −0.0200 −0.0001 0.0000 | 0.50 | 2.724 | 27 |
| 56 | Cl 7 | 0.0007 −0.0200 0.0000 | 1.49 | 6.524 | 27 |
| 57 | Cl 7 | 0.0037 0.0013 −0.0196 | 0.85 | 5.138 | 28 |
| 58 | Cl 9 | −0.0200 −0.0001 0.0000 | 1.19 | 5.100 | 28 |
| 59 | Cl 9 | 0.0007 −0.0200 0.0000 | 0.49 | 3.381 | 28 |
| 60 | Cl 9 | 0.0037 0.0013 −0.0196 | 0.73 | 4.102 | 27 |
| 61 | Cl 11 | −0.0200 −0.0001 0.0000 | 0.71 | 2.899 | 27 |
| 62 | Cl 11 | 0.0007 −0.0200 0.0000 | 1.49 | 6.769 | 27 |
| 63 | Cl 11 | 0.0037 0.0013 −0.0196 | 0.74 | 3.549 | 27 |
| 64 | Cl 13 | −0.0200 −0.0001 0.0000 | 0.60 | 3.562 | 27 |
| 65 | Cl 13 | 0.0007 −0.0200 0.0000 | 0.64 | 4.428 | 27 |
| 66 | Cl 13 | 0.0037 0.0013 −0.0196 | 1.48 | 7.024 | 27 |
| 67 | Cl 15 | −0.0200 −0.0001 0.0000 | 1.38 | 7.076 | 27 |
| 68 | Cl 15 | 0.0007 −0.0200 0.0000 | 0.77 | 4.383 | 28 |
| 69 | Cl 15 | 0.0037 0.0013 −0.0196 | 1.04 | 6.079 | 27 |
| 70 | Cl 17 | −0.0200 −0.0001 0.0000 | 0.11 | 1.434 | 28 |
| 71 | Cl 17 | 0.0007 −0.0200 0.0000 | 1.15 | 6.250 | 27 |
| 72 | Cl 17 | 0.0037 0.0013 −0.0196 | 1.14 | 5.369 | 28 |
| 73 | Cl 19 | −0.0200 −0.0001 0.0000 | 0.32 | 2.017 | 27 |
| 74 | Cl 19 | 0.0007 −0.0200 0.0000 | 1.44 | 6.191 | 27 |
| 75 | Cl 19 | 0.0037 0.0013 −0.0196 | 0.94 | 5.541 | 27 |
| 76 | Cu 21 | −0.0200 −0.0001 0.0000 | 0.33 | 2.680 | 27 |
| 77 | Cu 21 | 0.0007 −0.0200 0.0000 | 1.11 | 5.076 | 27 |
| 78 | Cu 21 | 0.0037 0.0013 −0.0196 | 0.74 | 3.596 | 27 |
| 79 | Cu 23 | −0.0200 −0.0001 0.0000 | 0.98 | 4.323 | 27 |
| 80 | Cu 23 | 0.0007 −0.0200 0.0000 | 0.55 | 2.692 | 27 |
| 81 | Cu 23 | 0.0037 0.0013 −0.0196 | 1.02 | 5.210 | 28 |
| 82 | Cu 25 | −0.0200 −0.0001 0.0000 | 0.91 | 4.105 | 28 |
| 83 | Cu 25 | 0.0007 −0.0200 0.0000 | 0.99 | 4.495 | 27 |
| 84 | Cu 25 | 0.0037 0.0013 −0.0196 | 1.26 | 6.102 | 28 |
| 85 | Cu 27 | −0.0200 −0.0001 0.0000 | 0.90 | 4.001 | 27 |
| 86 | Cu 27 | 0.0007 −0.0200 0.0000 | 0.97 | 5.658 | 27 |
| 87 | Cu 27 | 0.0037 0.0013 −0.0196 | 0.99 | 6.379 | 27 |
| 88 | Te 29 | −0.0200 −0.0001 0.0000 | 1.44 | 7.120 | 27 |
| 89 | Te 29 | 0.0007 −0.0200 0.0000 | 1.57 | 6.485 | 28 |
| 90 | Te 29 | 0.0037 0.0013 −0.0196 | 2.18 | 7.347 | 27 |

## The run that the report quotes

```
DAV:  21    -0.270605125599E+03    0.42008E-04   -0.18785E-04 19144   0.923E-02    0.575E-02
DAV:  22    -0.270605094358E+03    0.31241E-04   -0.12910E-04 17576   0.759E-02    0.375E-02
DAV:  23    -0.270605079905E+03    0.14453E-04   -0.47345E-05 20152   0.517E-02    0.243E-02
DAV:  24    -0.270605076912E+03    0.29931E-05   -0.14890E-05 16384   0.177E-02    0.204E-02
DAV:  25    -0.270605072404E+03    0.45077E-05   -0.50905E-06 12880   0.208E-02    0.160E-02
DAV:  26    -0.270605070842E+03    0.15618E-05   -0.36508E-06 11392   0.111E-02    0.905E-03
DAV:  27    -0.270605070102E+03    0.74059E-06   -0.77701E-07  7568   0.855E-03
   1 F= -.27060507E+03 E0= -.27059645E+03  d E =-.172353E-01  mag=     2.4999
```

```
  FREE ENERGIE OF THE ION-ELECTRON SYSTEM (eV)
  ---------------------------------------------------
  free  energy   TOTEN  =      -270.60507010 eV

  energy  without entropy=     -270.58783482  energy(sigma->0) =     -270.59645246
 POSITION                                       TOTAL-FORCE (eV/Angst)
 -----------------------------------------------------------------------------------
      1.81056      0.23708      8.07242        -0.002257     -0.004124      0.006335
      5.54191      0.24882      8.06915        -0.002434     -0.001014      0.010278
     -0.34665      7.50870      1.24547         0.002500     -0.007181     -0.012030
      3.38471      7.52045      1.24220         0.001812     -0.000153     -0.005444
     -0.33846      7.95451      9.45723         0.001464     -0.004261      0.000478
      3.39290      7.96626      9.45396         0.000450     -0.005443      0.000465
     -0.09033      2.13413      7.30970        -0.001395      0.009245     -0.002589
      3.64103      2.14588      7.30643        -0.001344      0.008933     -0.003792
      1.71397      4.58273      9.25196         0.009671     -0.009073     -0.003277
      5.44532      4.59448      9.24869         0.007303     -0.008230      0.003611
      2.11915     -0.10776      5.39886         0.002243      0.005155     -0.000737
      5.85050     -0.09601      5.39559         0.003437      0.004764     -0.001149
      1.53213      3.23498      4.66542        -0.002058     -0.011786      0.008524
      5.26349      3.24673      4.66215        -0.005404     -0.010526      0.008469
     -0.14658      5.93368      6.30335        -0.000693     -0.005765     -0.006584
      3.58477      5.94543      6.30008        -0.002811     -0.005361     -0.006812
     -0.11893      0.98649      2.72199        -0.008932     -0.041054      0.041329
      3.61242      0.99823      2.71872        -0.008591     -0.004094     -0.002999
      1.56961      6.27190      2.86092        -0.003272      0.011004     -0.005727
      5.30096      6.28364      2.85765        -0.007757      0.010579     -0.005724
     -0.14497      4.33106      7.88787        -0.017844      0.004363      0.003340
      3.58638      4.34281      7.88460        -0.004475      0.004334      0.002972
      1.71668      6.52673      5.13457         0.006524      0.000008     -0.002020
      5.44804      6.53848      5.13130         0.006046     -0.000169     -0.000733
     -0.14318      1.64488      5.02512         0.005662      0.005723      0.016792
      3.58818      1.65662      5.02185         0.005106      0.005253      0.005713
      1.65532      4.00026      2.50924         0.030589      0.008454      0.008101
      5.38667      4.01201      2.50597        -0.033327      0.017986      0.024955
     -0.21715      2.97939      1.19523         0.025391      0.007528     -0.112471
      3.51789      2.99244      1.17234        -0.005605      0.014907      0.030726
 -----------------------------------------------------------------------------------
    total drift:                               -0.004843      0.001513     -0.002012
```

## Frequencies at the wave vectors that the supercell holds, in THz

(0.500, 0.000, 0.000): 1.31 1.34 1.49 1.66 1.82 1.99 2.12 2.26 2.30 2.41 2.51 2.64 2.82 2.94 3.17 3.46 3.58 3.69 3.81 3.93 4.39 4.60 4.71 4.86 4.91 5.15 5.30 5.38 5.65 5.75 6.21 6.48 6.55 6.65 6.84 7.02 7.05 7.33 7.53 7.69 7.95 8.10 8.17 8.53 8.60
